# A comparison of methods: HgXe2F6 (part 1 of 2)

The nominal charges in HgXe2F6 are Hg +2, Xe +2 and F -1.

VASP's OUTCAR for polymorph S1, relaxed in r2SCAN+D3(BJ)
  FREE ENERGIE OF THE ION-ELECTRON SYSTEM (eV)
  ---------------------------------------------------
  free  energy   TOTEN  =      -746.12137404 eV
  energy  without entropy=     -746.12137404  energy(sigma->0) =     -746.12137404
 Edisp (eV)   -3.32591
  in kB      -2.90320    -2.50123    -2.26522     0.00000     0.00000     0.07226
  external pressure =       -2.56 kB  Pullay stress =        0.00 kB
 VOLUME and BASIS-vectors are now :
 -----------------------------------------------------------------------------
  energy-cutoff  :      600.00
  volume of cell :     1014.16
      direct lattice vectors                 reciprocal lattice vectors
     4.040337014  0.000000000 -0.000765547     0.247504118  0.000000000  0.000061997
     0.000000000  4.261982680  0.000000000     0.000000000  0.234632582  0.000000000
    -0.014752544  0.000000000 58.894912358     0.000003217  0.000000000  0.016979396
  length of vectors
     4.040337087  4.261982680 58.894914206     0.247504125  0.234632582  0.016979396

VASP's OUTCAR for polymorph S1, relaxed in r2SCAN+D4
  FREE ENERGIE OF THE ION-ELECTRON SYSTEM (eV)
  ---------------------------------------------------
  free  energy   TOTEN  =      -745.81683338 eV
  energy  without entropy=     -745.81683338  energy(sigma->0) =     -745.81683338
  Edisp (eV):   -3.00639
  in kB      -3.34692    -2.48234    -2.57950     0.00000     0.00000     0.03201
  external pressure =       -2.80 kB  Pullay stress =        0.00 kB
 VOLUME and BASIS-vectors are now :
 -----------------------------------------------------------------------------
  energy-cutoff  :      600.00
  volume of cell :     1019.74
      direct lattice vectors                 reciprocal lattice vectors
     4.055389807  0.000000000  0.000322934     0.246585410  0.000000000  0.000127174
    -0.000000000  4.267730189  0.000000000    -0.000000000  0.234316594  0.000000000
    -0.030387106 -0.000000000 58.919596329    -0.000001352 -0.000000000  0.016972281
  length of vectors
     4.055389820  4.267730189 58.919604165     0.246585443  0.234316594  0.016972281

VASP's OUTCAR for polymorph S1, relaxed in r2SCAN+rVV10
  FREE ENERGIE OF THE ION-ELECTRON SYSTEM (eV)
  ---------------------------------------------------
  free  energy   TOTEN  =      -725.75582027 eV
  energy  without entropy=     -725.75582027  energy(sigma->0) =     -725.75582027
  in kB      -3.09957    -2.17914    -2.38231     0.00000     0.00000     0.02202
  external pressure =       -2.55 kB  Pullay stress =        0.00 kB
 VOLUME and BASIS-vectors are now :
 -----------------------------------------------------------------------------
  energy-cutoff  :      600.00
  volume of cell :      979.37
      direct lattice vectors                 reciprocal lattice vectors
     3.984186522  0.000000000 -0.000681541     0.250992281  0.000000000  0.000090994
    -0.000000000  4.187626925  0.000000000     0.000000000  0.238798732  0.000000000
    -0.021281131 -0.000000000 58.700339226     0.000002914  0.000000000  0.017035678
  length of vectors
     3.984186581  4.187626925 58.700343084     0.250992297  0.238798732  0.017035678

VASP's OUTCAR for polymorph S2, relaxed in r2SCAN+D3(BJ)
  FREE ENERGIE OF THE ION-ELECTRON SYSTEM (eV)
  ---------------------------------------------------
  free  energy   TOTEN  =      -746.04859429 eV
  energy  without entropy=     -746.04859429  energy(sigma->0) =     -746.04859429
 Edisp (eV)   -3.34821
  in kB      -3.16026    -2.49787    -2.30642    -0.00356     0.03766    -0.00823
  external pressure =       -2.65 kB  Pullay stress =        0.00 kB
 VOLUME and BASIS-vectors are now :
 -----------------------------------------------------------------------------
  energy-cutoff  :      600.00
  volume of cell :     1006.97
      direct lattice vectors                 reciprocal lattice vectors
     4.007029258 -0.000245516  0.007900255     0.249569814 -0.000021530 -0.004246938
     0.000261879  4.254637140 -0.006179965     0.000014948  0.235037266 -0.000277309
     1.005153832  0.069626520 59.067158769    -0.000033378  0.000024594  0.016930421
  length of vectors
     4.007037053  4.254641637 59.075751600     0.249605947  0.235037430  0.016930471

VASP's OUTCAR for polymorph S2, relaxed in r2SCAN+D4
  FREE ENERGIE OF THE ION-ELECTRON SYSTEM (eV)
  ---------------------------------------------------
  free  energy   TOTEN  =      -745.74183085 eV
  energy  without entropy=     -745.74183085  energy(sigma->0) =     -745.74183085
  Edisp (eV):   -3.02920
  in kB      -3.15688    -2.51366    -2.49833    -0.01279     0.10362    -0.04578
  external pressure =       -2.72 kB  Pullay stress =        0.00 kB
 VOLUME and BASIS-vectors are now :
 -----------------------------------------------------------------------------
  energy-cutoff  :      600.00
  volume of cell :     1011.23
      direct lattice vectors                 reciprocal lattice vectors
     4.012359864 -0.000169327  0.009945358     0.249240723 -0.000027431 -0.004371852
     0.000342959  4.264857051 -0.007207658     0.000010442  0.234474073 -0.000220783
     1.036605258  0.055600006 59.096852839    -0.000041943  0.000028602  0.016922084
  length of vectors
     4.012372194  4.264863156 59.105969727     0.249279065  0.234474178  0.016922160

VASP's OUTCAR for polymorph S2, relaxed in r2SCAN+rVV10
  FREE ENERGIE OF THE ION-ELECTRON SYSTEM (eV)
  ---------------------------------------------------
  free  energy   TOTEN  =      -725.70014820 eV
  energy  without entropy=     -725.70014820  energy(sigma->0) =     -725.70014820
  in kB      -3.13444    -2.60941    -1.63843     0.01209    -0.40255     0.09342
  external pressure =       -2.46 kB  Pullay stress =        0.00 kB
 VOLUME and BASIS-vectors are now :
 -----------------------------------------------------------------------------
  energy-cutoff  :      600.00
  volume of cell :      978.65
      direct lattice vectors                 reciprocal lattice vectors
     3.972148824 -0.000067870  0.014123729     0.251736314  0.000021544  0.004665855
    -0.000464773  4.191013896  0.005724004     0.000005141  0.238606156 -0.000299240
    -1.089539690  0.073744814 58.783467695    -0.000060484 -0.000023239  0.017010494
  length of vectors
     3.972173934  4.191017830 58.793610276     0.251779551  0.238606344  0.017010617

VASP's OUTCAR for polymorph S3, relaxed in r2SCAN+D3(BJ)
  FREE ENERGIE OF THE ION-ELECTRON SYSTEM (eV)
  ---------------------------------------------------
  free  energy   TOTEN  =      -745.99059486 eV
  energy  without entropy=     -745.99059486  energy(sigma->0) =     -745.99059486
 Edisp (eV)   -3.38203
  in kB      -2.67917    -2.69596    -1.86694     0.00154    -0.14078    -0.01079
  external pressure =       -2.41 kB  Pullay stress =        0.00 kB
 VOLUME and BASIS-vectors are now :
 -----------------------------------------------------------------------------
  energy-cutoff  :      600.00
  volume of cell :      997.62
      direct lattice vectors                 reciprocal lattice vectors
     4.088054685 -0.001105226  0.002315359     0.244612994  0.000200045  0.003854602
    -0.003310463  4.133861843 -0.004455817     0.000063662  0.241907913  0.003070594
    -0.929626138 -0.749074409 59.032941656    -0.000009589  0.000018251  0.016939775
  length of vectors
     4.088055490  4.133865570 59.045012641     0.244643444  0.241927409  0.016939788

VASP's OUTCAR for polymorph S3, relaxed in r2SCAN+D4
  FREE ENERGIE OF THE ION-ELECTRON SYSTEM (eV)
  ---------------------------------------------------
  free  energy   TOTEN  =      -745.66767424 eV
  energy  without entropy=     -745.66767424  energy(sigma->0) =     -745.66767424
  Edisp (eV):   -3.04446
  in kB      -2.50604    -3.79099    -1.91937    -0.00227     0.01752     0.01279
  external pressure =       -2.74 kB  Pullay stress =        0.00 kB
 VOLUME and BASIS-vectors are now :
 -----------------------------------------------------------------------------
  energy-cutoff  :      600.00
  volume of cell :     1006.44
      direct lattice vectors                 reciprocal lattice vectors
     4.077804060 -0.001152967  0.004256193     0.245226246  0.000208770  0.003679287
    -0.003515598  4.184318983 -0.003109906     0.000064323  0.238989884  0.003113187
    -0.884316667 -0.768109799 58.983718712    -0.000017692  0.000012586  0.016953730
  length of vectors
     4.077806444  4.184321616 58.995347967     0.245253934  0.239010169  0.016953744

VASP's OUTCAR for polymorph S3, relaxed in r2SCAN+rVV10
  FREE ENERGIE OF THE ION-ELECTRON SYSTEM (eV)
  ---------------------------------------------------
  free  energy   TOTEN  =      -725.68471962 eV
  energy  without entropy=     -725.68471962  energy(sigma->0) =     -725.68471962
  in kB      -2.79409    -2.17665    -2.00096     0.02271    -0.24057     0.03151
  external pressure =       -2.32 kB  Pullay stress =        0.00 kB
 VOLUME and BASIS-vectors are now :
 -----------------------------------------------------------------------------
  energy-cutoff  :      600.00
  volume of cell :      968.11
      direct lattice vectors                 reciprocal lattice vectors
     4.036129358  0.000152196 -0.006562518     0.247767885  0.000152005  0.003544077
    -0.002482671  4.076763933 -0.001286789    -0.000004597  0.245293494  0.002861273
    -0.841191207 -0.686336433 58.837452982     0.000027635  0.000005382  0.016996435
  length of vectors
     4.036134696  4.076764892 58.847468372     0.247793278  0.245310182  0.016996458

VASP's OUTCAR for polymorph S4, relaxed in r2SCAN+D3(BJ)
  FREE ENERGIE OF THE ION-ELECTRON SYSTEM (eV)
  ---------------------------------------------------
  free  energy   TOTEN  =      -497.25334371 eV
  energy  without entropy=     -497.25334371  energy(sigma->0) =     -497.25334371
 Edisp (eV)   -2.20739
  in kB      -3.00395    -2.17622    -1.95305     0.00000     0.00000     0.00614
  external pressure =       -2.38 kB  Pullay stress =        0.00 kB
 VOLUME and BASIS-vectors are now :
 -----------------------------------------------------------------------------
  energy-cutoff  :      600.00
  volume of cell :      677.79
      direct lattice vectors                 reciprocal lattice vectors
     4.019790087 -0.000000000  0.000175813     0.248769203  0.000000000  0.000146109
    -0.000000000  4.295001744  0.000000000     0.000000000  0.232828776  0.000000000
    -0.023057317  0.000000000 39.258115932    -0.000001114 -0.000000000  0.025472439
  length of vectors
     4.019790091  4.295001744 39.258122703     0.248769245  0.232828776  0.025472439

VASP's OUTCAR for polymorph S4, relaxed in r2SCAN+D4
  FREE ENERGIE OF THE ION-ELECTRON SYSTEM (eV)
  ---------------------------------------------------
  free  energy   TOTEN  =      -497.05357744 eV
  energy  without entropy=     -497.05357744  energy(sigma->0) =     -497.05357744
  Edisp (eV):   -1.99518
  in kB      -2.89463    -2.26031    -1.84509     0.00000     0.00000     0.11245
  external pressure =       -2.33 kB  Pullay stress =        0.00 kB
 VOLUME and BASIS-vectors are now :
 -----------------------------------------------------------------------------
  energy-cutoff  :      600.00
  volume of cell :      681.81
      direct lattice vectors                 reciprocal lattice vectors
     4.028277605  0.000000000 -0.000662661     0.248245089 -0.000000000  0.000198187
     0.000000000  4.307840492  0.000000000     0.000000000  0.232134872  0.000000000
    -0.031367151 -0.000000000 39.289932890     0.000004187 -0.000000000  0.025451816
  length of vectors
     4.028277659  4.307840492 39.289945411     0.248245168  0.232134872  0.025451816

VASP's OUTCAR for polymorph S4, relaxed in r2SCAN+rVV10
  FREE ENERGIE OF THE ION-ELECTRON SYSTEM (eV)
  ---------------------------------------------------
  free  energy   TOTEN  =      -483.66722641 eV
  energy  without entropy=     -483.66722641  energy(sigma->0) =     -483.66722641
  in kB      -2.67589    -1.76373    -1.88843     0.00000     0.00000     0.04580
  external pressure =       -2.11 kB  Pullay stress =        0.00 kB
 VOLUME and BASIS-vectors are now :
 -----------------------------------------------------------------------------
  energy-cutoff  :      600.00
  volume of cell :      657.67
      direct lattice vectors                 reciprocal lattice vectors
     3.970914464 -0.000000000 -0.000952778     0.251831184  0.000000000  0.000097250
    -0.000000000  4.235139130  0.000000000     0.000000000  0.236119752  0.000000000
    -0.015101769  0.000000000 39.106486824     0.000006136  0.000000000  0.025571208
  length of vectors
     3.970914579  4.235139130 39.106489740     0.251831203  0.236119752  0.025571208

VASP's OUTCAR for polymorph S12, relaxed in r2SCAN+D3(BJ)
  FREE ENERGIE OF THE ION-ELECTRON SYSTEM (eV)
  ---------------------------------------------------
  free  energy   TOTEN  =      -745.69910727 eV
  energy  without entropy=     -745.69910727  energy(sigma->0) =     -745.69910727
 Edisp (eV)   -3.29001
  in kB      -3.25663    -2.73127    -2.31144     0.00012     0.03277    -0.01471
  external pressure =       -2.77 kB  Pullay stress =        0.00 kB
 VOLUME and BASIS-vectors are now :
 -----------------------------------------------------------------------------
  energy-cutoff  :      600.00
  volume of cell :     1023.14
      direct lattice vectors                 reciprocal lattice vectors
     4.032706693 -0.000074453 -0.000151848     0.247972371 -0.000007115 -0.001052408
     0.000097319  4.292854708 -0.006090337     0.000004290  0.232944826 -0.000279856
     0.250829122  0.070998065 59.100820935     0.000000638  0.000024005  0.016920207
  length of vectors
     4.032706697  4.292859030 59.101395848     0.247974604  0.232944995  0.016920224

VASP's OUTCAR for polymorph S12, relaxed in r2SCAN+D4
  FREE ENERGIE OF THE ION-ELECTRON SYSTEM (eV)
  ---------------------------------------------------
  free  energy   TOTEN  =      -745.40018854 eV
  energy  without entropy=     -745.40018854  energy(sigma->0) =     -745.40018854
  Edisp (eV):   -2.98114
  in kB      -3.42428    -2.61837    -2.45112    -0.00006    -0.03719     0.01156
  external pressure =       -2.83 kB  Pullay stress =        0.00 kB
 VOLUME and BASIS-vectors are now :
 -----------------------------------------------------------------------------
  energy-cutoff  :      600.00
  volume of cell :     1027.28
      direct lattice vectors                 reciprocal lattice vectors
     4.042420687 -0.000102295 -0.000576339     0.247376383 -0.000005120 -0.001025824
     0.000068154  4.298623012 -0.005019472     0.000005839  0.232632240 -0.000338936
     0.245151913  0.086126113 59.117713761     0.000002412  0.000019752  0.016915365
  length of vectors
     4.042420730  4.298625943 59.118284798     0.247378510  0.232632487  0.016915377

VASP's OUTCAR for polymorph S12, relaxed in r2SCAN+rVV10
  FREE ENERGIE OF THE ION-ELECTRON SYSTEM (eV)
  ---------------------------------------------------
  free  energy   TOTEN  =      -725.30895635 eV
  energy  without entropy=     -725.30895635  energy(sigma->0) =     -725.30895635
  in kB      -3.17814    -2.34783    -2.12010     0.00645     0.38754    -0.05166
  external pressure =       -2.55 kB  Pullay stress =        0.00 kB
 VOLUME and BASIS-vectors are now :
 -----------------------------------------------------------------------------
  energy-cutoff  :      600.00
  volume of cell :      989.28
      direct lattice vectors                 reciprocal lattice vectors
     3.976119742  0.000168462 -0.001752799     0.251501901  0.000001685  0.000954993
    -0.000007461  4.225824160 -0.005492090    -0.000009890  0.236640631  0.000309101
    -0.223567563 -0.076915607 58.877689881     0.000007486  0.000022074  0.016984419
  length of vectors
     3.976120132  4.225827729 58.878164579     0.251503714  0.236640834  0.016984435

VASP's OUTCAR for polymorph S7, relaxed in r2SCAN+D3(BJ)
  FREE ENERGIE OF THE ION-ELECTRON SYSTEM (eV)
  ---------------------------------------------------
  free  energy   TOTEN  =      -745.81125996 eV
  energy  without entropy=     -745.81125996  energy(sigma->0) =     -745.81125996
 Edisp (eV)   -3.32941
  in kB      -2.74631    -2.41036    -1.94109    -0.00058     0.03982     0.10692
  external pressure =       -2.37 kB  Pullay stress =        0.00 kB
 VOLUME and BASIS-vectors are now :
 -----------------------------------------------------------------------------
  energy-cutoff  :      600.00
  volume of cell :     1012.45
      direct lattice vectors                 reciprocal lattice vectors
     4.071887917  0.000652269 -0.006946526     0.245599245  0.000586457  0.007627082
    -0.010105545  4.201390357  0.002357464    -0.000028519  0.238013217  0.005632161
    -1.834596753 -1.400691358 59.183449054     0.000028828 -0.000009412  0.016897287
  length of vectors
     4.071893894  4.201403172 59.228441845     0.245718346  0.238079847  0.016897314

VASP's OUTCAR for polymorph S7, relaxed in r2SCAN+D4
  FREE ENERGIE OF THE ION-ELECTRON SYSTEM (eV)
  ---------------------------------------------------
  free  energy   TOTEN  =      -745.50681477 eV
  energy  without entropy=     -745.50681477  energy(sigma->0) =     -745.50681477
  Edisp (eV):   -3.01244
  in kB      -2.87549    -2.49722    -2.16479    -0.00065    -0.18324    -0.14100
  external pressure =       -2.51 kB  Pullay stress =        0.00 kB
 VOLUME and BASIS-vectors are now :
 -----------------------------------------------------------------------------
  energy-cutoff  :      600.00
  volume of cell :     1017.03
      direct lattice vectors                 reciprocal lattice vectors
     4.076754084 -0.000246977 -0.001888668     0.245296613  0.000631445  0.007314278
    -0.011044638  4.213346011  0.006660366     0.000016872  0.237332593  0.005383042
    -1.762014637 -1.342797799 59.208045990     0.000007823 -0.000026678  0.016889224
  length of vectors
     4.076754529  4.213365751 59.249476887     0.245406450  0.237393633  0.016889247

VASP's OUTCAR for polymorph S7, relaxed in r2SCAN+rVV10
  FREE ENERGIE OF THE ION-ELECTRON SYSTEM (eV)
  ---------------------------------------------------
  free  energy   TOTEN  =      -725.45123974 eV
  energy  without entropy=     -725.45123974  energy(sigma->0) =     -725.45123974
  in kB      -2.45121    -2.48118    -1.56426    -0.01094     0.39336     0.00941
  external pressure =       -2.17 kB  Pullay stress =        0.00 kB
 VOLUME and BASIS-vectors are now :
 -----------------------------------------------------------------------------
  energy-cutoff  :      600.00
  volume of cell :      979.43
      direct lattice vectors                 reciprocal lattice vectors
     4.014537003  0.001015218  0.001821842     0.249091218  0.000710873  0.007337933
    -0.011669403  4.134923281 -0.004450691    -0.000063667  0.241848222  0.005523882
    -1.734313029 -1.348103175 59.003057831    -0.000007696  0.000018221  0.016948464
  length of vectors
     4.014537545  4.134942143 59.043933280     0.249200291  0.241911305  0.016948476

VASP's OUTCAR for polymorph S5, relaxed in r2SCAN+D3(BJ)
  FREE ENERGIE OF THE ION-ELECTRON SYSTEM (eV)
  ---------------------------------------------------
  free  energy   TOTEN  =      -497.21931233 eV
  energy  without entropy=     -497.21931233  energy(sigma->0) =     -497.21931233
 Edisp (eV)   -2.21008
  in kB      -3.29291    -2.29404    -2.20011    -0.00167    -0.01791    -0.00752
  external pressure =       -2.60 kB  Pullay stress =        0.00 kB
 VOLUME and BASIS-vectors are now :
 -----------------------------------------------------------------------------
  energy-cutoff  :      600.00
  volume of cell :      676.71
      direct lattice vectors                 reciprocal lattice vectors
     4.005820640 -0.000016453 -0.004385916     0.249627896 -0.000009093 -0.008076399
     0.000108396  4.291291277 -0.001481102     0.000000839  0.233030055 -0.000107479
     1.273607230  0.018151519 39.365033241     0.000027813  0.000008767  0.025402352
  length of vectors
     4.005823041  4.291291534 39.385635033     0.249758513  0.233030079  0.025402368

VASP's OUTCAR for polymorph S5, relaxed in r2SCAN+D4
  FREE ENERGIE OF THE ION-ELECTRON SYSTEM (eV)
  ---------------------------------------------------
  free  energy   TOTEN  =      -497.01692670 eV
  energy  without entropy=     -497.01692670  energy(sigma->0) =     -497.01692670
  Edisp (eV):   -2.00919
  in kB      -2.82688    -1.61126    -1.93292    -0.00170    -0.02114    -0.03818
  external pressure =       -2.12 kB  Pullay stress =        0.00 kB
 VOLUME and BASIS-vectors are now :
 -----------------------------------------------------------------------------
  energy-cutoff  :      600.00
  volume of cell :      676.47
      direct lattice vectors                 reciprocal lattice vectors
     4.006506841  0.000010288 -0.004906129     0.249584131 -0.000010774 -0.008045545
     0.000137009  4.289901077 -0.001494565    -0.000000729  0.233105571 -0.000106741
     1.268685363  0.018025536 39.356383551     0.000031113  0.000008851  0.025407832
  length of vectors
     4.006509845  4.289901340 39.376830925     0.249713775  0.233105596  0.025407852

VASP's OUTCAR for polymorph S5, relaxed in r2SCAN+rVV10
  FREE ENERGIE OF THE ION-ELECTRON SYSTEM (eV)
  ---------------------------------------------------
  free  energy   TOTEN  =      -483.63936002 eV
  energy  without entropy=     -483.63936002  energy(sigma->0) =     -483.63936002
  in kB      -3.23620    -2.76955    -2.46063    -0.00524    -0.12715     0.11040
  external pressure =       -2.82 kB  Pullay stress =        0.00 kB
 VOLUME and BASIS-vectors are now :
 -----------------------------------------------------------------------------
  energy-cutoff  :      600.00
  volume of cell :      658.57
      direct lattice vectors                 reciprocal lattice vectors
     3.963096125 -0.000012560  0.003776246     0.252335729 -0.000005029 -0.008143198
     0.000136746  4.237403084  0.001620445     0.000000842  0.235993636 -0.000099121
     1.265596285  0.016467432 39.217404058    -0.000024297 -0.000009751  0.025499671
  length of vectors
     3.963097924  4.237403397 39.237823413     0.252467091  0.235993657  0.025499685

VASP's OUTCAR for polymorph S6, relaxed in r2SCAN+D3(BJ)
  FREE ENERGIE OF THE ION-ELECTRON SYSTEM (eV)
  ---------------------------------------------------
  free  energy   TOTEN  =      -497.21769109 eV
  energy  without entropy=     -497.21769109  energy(sigma->0) =     -497.21769109
 Edisp (eV)   -2.21719
  in kB      -2.66798    -1.67251    -1.47076    -0.00384     0.01642     0.12383
  external pressure =       -1.94 kB  Pullay stress =        0.00 kB
 VOLUME and BASIS-vectors are now :
 -----------------------------------------------------------------------------
  energy-cutoff  :      600.00
  volume of cell :      674.53
      direct lattice vectors                 reciprocal lattice vectors
     3.999630885  0.000719404  0.005350878     0.250008938 -0.000017938  0.010566982
    -0.000022820  4.286866043  0.007817072    -0.000042591  0.233269779  0.000473719
    -1.662696215 -0.080191030 39.338335104    -0.000033998 -0.000046351  0.025418965
  length of vectors
     3.999634529  4.286873170 39.373539314     0.250232153  0.233270264  0.025419030

VASP's OUTCAR for polymorph S6, relaxed in r2SCAN+D4
  FREE ENERGIE OF THE ION-ELECTRON SYSTEM (eV)
  ---------------------------------------------------
  free  energy   TOTEN  =      -497.01739872 eV
  energy  without entropy=     -497.01739872  energy(sigma->0) =     -497.01739872
  Edisp (eV):   -2.00056
  in kB      -2.94136    -1.96695    -1.75555    -0.00621    -0.02379     0.06921
  external pressure =       -2.22 kB  Pullay stress =        0.00 kB
 VOLUME and BASIS-vectors are now :
 -----------------------------------------------------------------------------
  energy-cutoff  :      600.00
  volume of cell :      679.64
      direct lattice vectors                 reciprocal lattice vectors
     4.012319734  0.000435542  0.006921366     0.249214337 -0.000002140  0.010460265
    -0.000327866  4.301805149  0.008691566    -0.000025970  0.232459688  0.000426854
    -1.652596508 -0.072483046 39.372863369    -0.000043804 -0.000051315  0.025396271
  length of vectors
     4.012325728  4.301813942 39.407596969     0.249433764  0.232460081  0.025396360

VASP's OUTCAR for polymorph S6, relaxed in r2SCAN+rVV10
  FREE ENERGIE OF THE ION-ELECTRON SYSTEM (eV)
  ---------------------------------------------------
  free  energy   TOTEN  =      -483.63532037 eV
  energy  without entropy=     -483.63532037  energy(sigma->0) =     -483.63532037
  in kB      -3.21916    -1.73217    -1.03785     0.00891    -0.57993    -0.00514
  external pressure =       -2.00 kB  Pullay stress =        0.00 kB
 VOLUME and BASIS-vectors are now :
 -----------------------------------------------------------------------------
  energy-cutoff  :      600.00
  volume of cell :      655.76
      direct lattice vectors                 reciprocal lattice vectors
     3.962407084 -0.000472246  0.013079428     0.252405234  0.000036991 -0.010112821
    -0.000305296  4.223153321  0.007827621     0.000029767  0.236790758 -0.000468302
     1.570281518  0.077314462 39.192836082    -0.000084239 -0.000047304  0.025518335
  length of vectors
     3.962428699  4.223160586 39.224356741     0.252607745  0.236791223  0.025518518

VASP's OUTCAR for polymorph S8, relaxed in r2SCAN+D3(BJ)
  FREE ENERGIE OF THE ION-ELECTRON SYSTEM (eV)
  ---------------------------------------------------
  free  energy   TOTEN  =      -497.18748102 eV
  energy  without entropy=     -497.18748102  energy(sigma->0) =     -497.18748102
 Edisp (eV)   -2.21248
  in kB      -2.40182    -3.36031    -1.96755     0.00000     0.00000     0.07799
  external pressure =       -2.58 kB  Pullay stress =        0.00 kB
 VOLUME and BASIS-vectors are now :
 -----------------------------------------------------------------------------
  energy-cutoff  :      600.00
  volume of cell :      675.75
      direct lattice vectors                 reciprocal lattice vectors
     0.000000000 -3.988655710  0.000000000     0.000000000 -0.250711035  0.000000000
    -4.291460018  0.000000000 -0.002943632    -0.233020722  0.000000000 -0.000302151
     0.051189618  0.000000000-39.477688071     0.000017375  0.000000000 -0.025330741
  length of vectors
     3.988655710  4.291461027 39.477721259     0.250711035  0.233020918  0.025330747

VASP's OUTCAR for polymorph S8, relaxed in r2SCAN+D4
  FREE ENERGIE OF THE ION-ELECTRON SYSTEM (eV)
  ---------------------------------------------------
  free  energy   TOTEN  =      -496.98544204 eV
  energy  without entropy=     -496.98544204  energy(sigma->0) =     -496.98544204
  Edisp (eV):   -1.99904
  in kB      -2.75180    -3.64206    -2.32375     0.00000     0.00000    -0.00664
  external pressure =       -2.91 kB  Pullay stress =        0.00 kB
 VOLUME and BASIS-vectors are now :
 -----------------------------------------------------------------------------
  energy-cutoff  :      600.00
  volume of cell :      679.95
      direct lattice vectors                 reciprocal lattice vectors
    -0.000000000 -3.994939164 -0.000000000    -0.000000000 -0.250316703  0.000000000
    -4.306437501  0.000000000 -0.004189402    -0.232210271  0.000000000 -0.000234269
     0.039873294 -0.000000000-39.522868433     0.000024614  0.000000000 -0.025301782
  length of vectors
     3.994939164  4.306439539 39.522888547     0.250316703  0.232210389  0.025301794

VASP's OUTCAR for polymorph S8, relaxed in r2SCAN+rVV10
  FREE ENERGIE OF THE ION-ELECTRON SYSTEM (eV)
  ---------------------------------------------------
  free  energy   TOTEN  =      -483.61274515 eV
  energy  without entropy=     -483.61274515  energy(sigma->0) =     -483.61274515
  in kB      -2.13286    -3.28096    -2.82895     0.00000     0.00000     0.30764
  external pressure =       -2.75 kB  Pullay stress =        0.00 kB
 VOLUME and BASIS-vectors are now :
 -----------------------------------------------------------------------------
  energy-cutoff  :      600.00
  volume of cell :      655.45
      direct lattice vectors                 reciprocal lattice vectors
    -0.000000000 -3.960115545  0.000000000     0.000000000 -0.252517885  0.000000000
    -4.217781485 -0.000000000  0.003586485    -0.237091692  0.000000000 -0.000265016
     0.043863942  0.000000000-39.241996228    -0.000021669  0.000000000 -0.025482928
  length of vectors
     3.960115545  4.217783010 39.242020743     0.252517885  0.237091840  0.025482937
